# Local structure and the atoms' vibrations: SrEuCdSe3O9, polymorph S803

The nominal charges in SrEuCdSe3O9 are Sr +2, Eu +2, Cd +2, Se +4 and O -2.

Local structure and the atoms' vibrations of polymorph S803: near contacts, from the learned potential's harmonic phonons
| Pair | Contacts in the primitive cell | Mean length (Å) | Static variance (Å²) | Thermal σ² at 20 K (Å²) | At 300 K | Range of lengths (Å) | Range of σ² at 300 K |
| --- | --- | --- | --- | --- | --- | --- | --- |
| Se–O | 36 | 1.697 | 0.0001 | 0.0017 | 0.0018 | 1.680 to 1.717 | 0.0017 to 0.0019 |
| Sr–O | 36 | 2.711 | 0.0270 | 0.0059 | 0.0184 | 2.546 to 3.181 | 0.0089 to 0.0483 |
| Cd–O from 2.20 Å | 18 | 2.305 | 0.0047 | 0.0041 | 0.0098 | 2.203 to 2.403 | 0.0053 to 0.0165 |
| Cd–O from 2.62 Å | 6 | 2.737 | 0.0092 | 0.0097 | 0.0605 | 2.615 to 2.850 | 0.0387 to 0.0820 |
| Eu–O | 32 | 2.642 | 0.0071 | 0.0049 | 0.0140 | 2.526 to 2.881 | 0.0086 to 0.0416 |

The atoms' vibrations in S803, where β is the reduced partition function ratio for a nominal isotope one unit heavier than the element's mean mass
| Element | Kinetic energy at 300 K (meV) | Mean force constant (N/m) | 1000 ln β per mass unit at 300 K | At 600 K |
| --- | --- | --- | --- | --- |
| O | 54.05 | 226 | 34.76 | 9.69 |
| Se | 47.16 | 609 | 4.05 | 1.13 |
| Sr | 40.19 | 100 | 0.62 | 0.16 |
| Cd | 39.93 | 106 | 0.39 | 0.10 |
| Eu | 39.65 | 107 | 0.22 | 0.06 |

Limits and warnings
The motion is harmonic, so the peaks are symmetric. These values have no error bar of their own.
With the force constants interpolated between the supercell's own wave vectors, S803 has imaginary modes down to 0.24i THz, which are left out of any sum that meets them. At q = (−1/16, −1/4, 1/8) in the conventional cell's reciprocal axes, interpolation gives 0.24i THz, and a supercell that holds that wave vector gives 0.57 THz. So that mode is an artefact of the interpolation.
The potential has no spins, so magnetic order, its heat capacity and its coupling to the lattice are left out.
In S803 41% of the rms force at 600 K isn't harmonic, so its values at that temperature and above are rough.
For Cd in S803 43% of the rms force isn't harmonic at 300 K, so that element's motion is rough from there.
No separate long-range electric term is added to the phonons, so the splitting of longitudinal from transverse optical modes is missing at Γ and rough near it.
The Cd–O shell has no clear end, as the next distance after 2.850 Å is 3.086 Å.
Neutrons are strongly absorbed by natural Cd and Eu, and that absorption is left out.

Wall time and hardware
The phonons, the pair distributions and the neutron spectra together, in the learned potential, for S803 (60 atoms in the cell): 45 s on one H100 and 20 CPU cores, both shared with up to five other calculations.
